# Self-consistent phonons for S1: Ba2AuF7

Its self-consistent runs, the preliminary ones and those for corrections included. Energies and band edges depend on the cutoff and k-points, and different programs and functionals share no zero. A gap that is reported also takes in k-points off these meshes
| Program | Functional | Cutoff (eV) | Cell | Å³/atom | k-points | Energy (eV) | Band edges on its mesh (eV) | Pressure (GPa) | Largest force (eV/Å) |
| --- | --- | --- | --- | --- | --- | --- | --- | --- | --- |
| Our DFT code | r2scan+rvv10 | 500 | Ba4Au2F14 | 16.204 | 13 | −61521.89259 | 4.6826 6.9388 | −0.173 | 0.0650 |
| Our DFT code | r2scan+rvv10 | 500 | Ba4Au2F14 | 16.191 | 13 | −61521.89325 | 4.6965 6.9824 | 0.005 | 0.0027 |
| Our DFT code | r2scan+rvv10 | 500 | Ba4Au2F14 | 16.191 | 39 | −61521.89327 | 4.7005 6.9750 | 0.005 | 0.0027 |
| Our DFT code | r2scan+rvv10 | 500 | Ba4Au2F14 | 16.191 | 18 | −61521.89329 | 4.6750 6.9889 | 0.005 | 0.0027 |
| Our DFT code | r2scan+rvv10 | 500 | Ba16Au8F56 | 16.607 | 5 | −246083.58254 | 4.5773 6.1121 | −0.543 | 3.5552 |
| Our DFT code | r2scan+rvv10 | 500 | Ba16Au8F56 | 16.607 | 5 | −246083.87271 | 4.5284 6.2859 | 0.041 | 3.2251 |
| Our DFT code | r2scan+rvv10 | 500 | Ba16Au8F56 | 16.607 | 5 | −246083.62405 | 4.5006 6.2500 | −0.622 | 5.6215 |
| Our DFT code | r2scan+rvv10 | 500 | Ba16Au8F56 | 16.607 | 5 | −246083.75430 | 4.7182 5.7574 | −0.852 | 3.8035 |
| Our DFT code | r2scan+rvv10 | 500 | Ba16Au8F56 | 16.607 | 5 | −246084.01071 | 4.5235 6.5854 | −0.241 | 2.4113 |
| Our DFT code | r2scan+rvv10 | 500 | Ba16Au8F56 | 16.607 | 5 | −246084.55464 | 4.4202 6.4090 | −0.508 | 2.3338 |
| Our DFT code | r2scan+rvv10 | 500 | Ba16Au8F56 | 16.607 | 5 | −246083.71556 | 4.7979 6.1180 | −0.094 | 3.1958 |
| Our DFT code | r2scan+rvv10 | 500 | Ba16Au8F56 | 16.607 | 5 | −246083.59609 | 4.6815 6.3527 | −0.267 | 3.6613 |
| Our DFT code | r2scan+rvv10 | 500 | Ba16Au8F56 | 16.607 | 5 | −246083.57137 | 4.5226 6.4337 | 0.205 | 4.3941 |
| Our DFT code | r2scan+rvv10 | 500 | Ba16Au8F56 | 16.607 | 5 | −246083.56438 | 4.6443 6.4222 | −0.598 | 3.8301 |
| Our DFT code | r2scan+rvv10 | 500 | Ba16Au8F56 | 16.607 | 5 | −246083.69691 | 4.5406 6.0741 | −0.149 | 3.1212 |
| Our DFT code | r2scan+rvv10 | 500 | Ba16Au8F56 | 16.607 | 5 | −246083.42523 | 4.8009 6.3185 | 0.405 | 4.1703 |
| Our DFT code | r2scan+rvv10 | 500 | Ba16Au8F56 | 16.607 | 5 | −246083.11691 | 4.6247 6.2008 | −0.483 | 2.8603 |
| Our DFT code | r2scan+rvv10 | 500 | Ba16Au8F56 | 16.607 | 5 | −246084.23918 | 4.4679 6.1095 | −0.133 | 3.9358 |
